# Phonons of HgGeRu2Pb2F22 in DFT: Hg2Ge3Ru3Pb4F44

Calculated with VASP (r²SCAN+rVV10) and phonopy.

## The displacements

| Run | Atom | Displacement (Å) | Energy above the undisplaced cell (meV) | Restoring force over displacement (eV/Å²) | Electronic steps |
| --- | --- | --- | --- | --- | --- |
| 1 | F 1 | −0.0066 0.0006 0.0189 | 0.34 | 2.272 | 24 |
| 2 | F 1 | 0.0114 −0.0164 −0.0000 | 0.75 | 3.364 | 24 |
| 3 | F 1 | 0.0117 0.0162 −0.0000 | 1.76 | 8.912 | 24 |
| 4 | F 3 | −0.0066 0.0006 0.0189 | 0.68 | 4.058 | 23 |
| 5 | F 3 | 0.0114 −0.0164 −0.0000 | 2.35 | 11.277 | 24 |
| 6 | F 3 | 0.0117 0.0162 −0.0000 | 4.09 | 20.116 | 24 |
| 7 | F 5 | −0.0066 0.0006 0.0189 | 0.49 | 2.300 | 23 |
| 8 | F 5 | 0.0114 −0.0164 −0.0000 | 0.35 | 2.961 | 24 |
| 9 | F 5 | 0.0117 0.0162 −0.0000 | 2.29 | 8.446 | 24 |
| 10 | F 7 | −0.0066 0.0006 0.0189 | 0.76 | 4.069 | 23 |
| 11 | F 7 | 0.0114 −0.0164 −0.0000 | 2.54 | 12.098 | 24 |
| 12 | F 7 | 0.0117 0.0162 −0.0000 | 3.69 | 19.008 | 24 |
| 13 | F 9 | −0.0066 0.0006 0.0189 | 0.69 | 3.758 | 24 |
| 14 | F 9 | 0.0114 −0.0164 −0.0000 | 2.57 | 12.327 | 24 |
| 15 | F 9 | 0.0117 0.0162 −0.0000 | 1.11 | 5.043 | 24 |
| 16 | F 11 | −0.0066 0.0006 0.0189 | 2.79 | 13.538 | 24 |
| 17 | F 11 | 0.0114 −0.0164 −0.0000 | 1.55 | 7.315 | 24 |
| 18 | F 11 | 0.0117 0.0162 −0.0000 | 0.50 | 2.290 | 24 |
| 19 | F 13 | −0.0066 0.0006 0.0189 | 3.82 | 18.591 | 24 |
| 20 | F 13 | 0.0114 −0.0164 −0.0000 | 0.78 | 3.820 | 24 |
| 21 | F 13 | 0.0117 0.0162 −0.0000 | 0.90 | 4.083 | 24 |
| 22 | F 15 | −0.0066 0.0006 0.0189 | 3.28 | 15.353 | 23 |
| 23 | F 15 | 0.0114 −0.0164 −0.0000 | 0.97 | 6.336 | 23 |
| 24 | F 15 | 0.0117 0.0162 −0.0000 | 0.39 | 2.144 | 24 |
| 25 | F 17 | −0.0066 0.0006 0.0189 | 0.93 | 4.366 | 24 |
| 26 | F 17 | 0.0114 −0.0164 −0.0000 | 2.01 | 11.798 | 24 |
| 27 | F 17 | 0.0117 0.0162 −0.0000 | 0.92 | 5.164 | 24 |
| 28 | F 19 | −0.0066 0.0006 0.0189 | 0.78 | 3.894 | 24 |
| 29 | F 19 | 0.0114 −0.0164 −0.0000 | 2.12 | 11.768 | 23 |
| 30 | F 19 | 0.0117 0.0162 −0.0000 | 0.72 | 4.561 | 23 |
| 31 | F 21 | −0.0066 0.0006 0.0189 | 4.16 | 20.250 | 24 |
| 32 | F 21 | 0.0114 −0.0164 −0.0000 | 0.82 | 3.922 | 23 |
| 33 | F 21 | 0.0117 0.0162 −0.0000 | 1.41 | 7.088 | 24 |
| 34 | F 23 | −0.0066 0.0006 0.0189 | 5.40 | 25.455 | 24 |
| 35 | F 23 | 0.0114 −0.0164 −0.0000 | 0.91 | 4.696 | 24 |
| 36 | F 23 | 0.0117 0.0162 −0.0000 | 0.93 | 4.175 | 24 |
| 37 | F 25 | −0.0066 0.0006 0.0189 | 0.59 | 4.816 | 23 |
| 38 | F 25 | 0.0114 −0.0164 −0.0000 | 2.18 | 10.737 | 24 |
| 39 | F 25 | 0.0117 0.0162 −0.0000 | 2.03 | 11.554 | 24 |
| 40 | F 27 | −0.0066 0.0006 0.0189 | 0.83 | 3.911 | 24 |
| 41 | F 27 | 0.0114 −0.0164 −0.0000 | 2.14 | 11.987 | 24 |
| 42 | F 27 | 0.0117 0.0162 −0.0000 | 4.12 | 19.370 | 24 |
| 43 | F 29 | −0.0066 0.0006 0.0189 | 1.30 | 4.952 | 24 |
| 44 | F 29 | 0.0114 −0.0164 −0.0000 | 2.41 | 11.195 | 24 |
| 45 | F 29 | 0.0117 0.0162 −0.0000 | 2.68 | 13.038 | 24 |
| 46 | F 31 | −0.0066 0.0006 0.0189 | 0.75 | 3.494 | 24 |
| 47 | F 31 | 0.0114 −0.0164 −0.0000 | 2.18 | 11.077 | 23 |
| 48 | F 31 | 0.0117 0.0162 −0.0000 | 3.99 | 21.035 | 23 |
| 49 | F 33 | −0.0066 0.0006 0.0189 | 0.66 | 3.536 | 23 |
| 50 | F 33 | 0.0114 −0.0164 −0.0000 | 3.59 | 15.148 | 24 |
| 51 | F 33 | 0.0117 0.0162 −0.0000 | 1.19 | 5.413 | 24 |
| 52 | F 35 | −0.0066 0.0006 0.0189 | 0.87 | 4.400 | 24 |
| 53 | F 35 | 0.0114 −0.0164 −0.0000 | 3.01 | 12.620 | 24 |
| 54 | F 35 | 0.0117 0.0162 −0.0000 | 1.14 | 5.225 | 23 |
| 55 | F 37 | −0.0066 0.0006 0.0189 | 4.11 | 20.911 | 23 |
| 56 | F 37 | 0.0114 −0.0164 −0.0000 | 0.91 | 4.256 | 24 |
| 57 | F 37 | 0.0117 0.0162 −0.0000 | 0.79 | 4.570 | 23 |
| 58 | F 39 | −0.0066 0.0006 0.0189 | 3.30 | 17.091 | 24 |
| 59 | F 39 | 0.0114 −0.0164 −0.0000 | 0.72 | 3.797 | 23 |
| 60 | F 39 | 0.0117 0.0162 −0.0000 | 1.35 | 7.366 | 23 |
| 61 | F 41 | −0.0066 0.0006 0.0189 | 5.57 | 27.976 | 23 |
| 62 | F 41 | 0.0114 −0.0164 −0.0000 | 0.75 | 4.337 | 23 |
| 63 | F 41 | 0.0117 0.0162 −0.0000 | 0.61 | 4.259 | 24 |
| 64 | F 43 | −0.0066 0.0006 0.0189 | 1.06 | 3.777 | 24 |
| 65 | F 43 | 0.0114 −0.0164 −0.0000 | 3.14 | 15.648 | 24 |
| 66 | F 43 | 0.0117 0.0162 −0.0000 | 1.14 | 5.870 | 23 |
| 67 | Ge 45 | −0.0066 0.0006 0.0189 | 7.14 | 38.174 | 24 |
| 68 | Ge 45 | 0.0114 −0.0164 −0.0000 | 6.77 | 33.592 | 24 |
| 69 | Ge 45 | 0.0117 0.0162 −0.0000 | 6.74 | 31.186 | 24 |
| 70 | Ru 47 | −0.0066 0.0006 0.0189 | 10.66 | 53.661 | 24 |
| 71 | Ru 47 | 0.0114 −0.0164 −0.0000 | 10.51 | 53.394 | 23 |
| 72 | Ru 47 | 0.0117 0.0162 −0.0000 | 10.14 | 51.417 | 24 |
| 73 | Ru 49 | −0.0066 0.0006 0.0189 | 10.58 | 52.864 | 24 |
| 74 | Ru 49 | 0.0114 −0.0164 −0.0000 | 10.61 | 53.720 | 24 |
| 75 | Ru 49 | 0.0117 0.0162 −0.0000 | 10.09 | 50.020 | 24 |
| 76 | Hg 51 | −0.0066 0.0006 0.0189 | 1.38 | 6.502 | 24 |
| 77 | Hg 51 | 0.0114 −0.0164 −0.0000 | 1.89 | 8.825 | 23 |
| 78 | Hg 51 | 0.0117 0.0162 −0.0000 | 1.62 | 7.292 | 24 |
| 79 | Pb 53 | −0.0066 0.0006 0.0189 | 1.06 | 5.552 | 24 |
| 80 | Pb 53 | 0.0114 −0.0164 −0.0000 | 1.32 | 6.662 | 23 |
| 81 | Pb 53 | 0.0117 0.0162 −0.0000 | 0.93 | 5.268 | 24 |
| 82 | Pb 55 | −0.0066 0.0006 0.0189 | 5.90 | 29.951 | 24 |
| 83 | Pb 55 | 0.0114 −0.0164 −0.0000 | 4.44 | 22.201 | 24 |
| 84 | Pb 55 | 0.0117 0.0162 −0.0000 | 4.30 | 24.294 | 24 |
| 85 | F 1 | 0.0066 −0.0006 −0.0189 | 0.56 | 2.248 | 24 |
| 86 | F 1 | −0.0114 0.0164 0.0000 | 0.55 | 3.134 | 24 |
| 87 | F 1 | −0.0117 −0.0162 0.0000 | 1.89 | 9.399 | 24 |
| 88 | F 3 | 0.0066 −0.0006 −0.0189 | 0.92 | 3.984 | 23 |
| 89 | F 3 | −0.0114 0.0164 0.0000 | 2.27 | 11.846 | 24 |
| 90 | F 3 | −0.0117 −0.0162 0.0000 | 3.59 | 18.277 | 24 |
| 91 | F 5 | 0.0066 −0.0006 −0.0189 | 0.43 | 2.335 | 24 |
| 92 | F 5 | −0.0114 0.0164 0.0000 | 0.85 | 3.130 | 24 |
| 93 | F 5 | −0.0117 −0.0162 0.0000 | 1.00 | 8.081 | 24 |
| 94 | F 7 | 0.0066 −0.0006 −0.0189 | 0.86 | 4.062 | 24 |
| 95 | F 7 | −0.0114 0.0164 0.0000 | 2.17 | 11.525 | 24 |
| 96 | F 7 | −0.0117 −0.0162 0.0000 | 4.26 | 20.855 | 23 |
| 97 | F 9 | 0.0066 −0.0006 −0.0189 | 0.79 | 3.674 | 23 |
| 98 | F 9 | −0.0114 0.0164 0.0000 | 2.53 | 13.218 | 24 |
| 99 | F 9 | −0.0117 −0.0162 0.0000 | 0.90 | 4.992 | 24 |
| 100 | F 11 | 0.0066 −0.0006 −0.0189 | 2.86 | 14.717 | 23 |
| 101 | F 11 | −0.0114 0.0164 0.0000 | 1.38 | 7.354 | 24 |
| 102 | F 11 | −0.0117 −0.0162 0.0000 | 0.42 | 2.309 | 24 |
| 103 | F 13 | 0.0066 −0.0006 −0.0189 | 4.05 | 20.843 | 23 |
| 104 | F 13 | −0.0114 0.0164 0.0000 | 0.74 | 3.754 | 24 |
| 105 | F 13 | −0.0117 −0.0162 0.0000 | 0.75 | 4.200 | 23 |
| 106 | F 15 | 0.0066 −0.0006 −0.0189 | 2.60 | 14.043 | 24 |
| 107 | F 15 | −0.0114 0.0164 0.0000 | 1.53 | 6.105 | 24 |
| 108 | F 15 | −0.0117 −0.0162 0.0000 | 0.46 | 2.121 | 24 |
| 109 | F 17 | 0.0066 −0.0006 −0.0189 | 0.82 | 4.385 | 24 |
| 110 | F 17 | −0.0114 0.0164 0.0000 | 2.84 | 12.422 | 24 |
| 111 | F 17 | −0.0117 −0.0162 0.0000 | 1.13 | 5.142 | 24 |
| 112 | F 19 | 0.0066 −0.0006 −0.0189 | 0.70 | 3.861 | 24 |
| 113 | F 19 | −0.0114 0.0164 0.0000 | 2.45 | 11.215 | 24 |
| 114 | F 19 | −0.0117 −0.0162 0.0000 | 1.11 | 4.661 | 24 |
| 115 | F 21 | 0.0066 −0.0006 −0.0189 | 3.49 | 18.109 | 24 |
| 116 | F 21 | −0.0114 0.0164 0.0000 | 0.75 | 3.927 | 24 |
| 117 | F 21 | −0.0117 −0.0162 0.0000 | 1.43 | 7.152 | 24 |
| 118 | F 23 | 0.0066 −0.0006 −0.0189 | 5.38 | 28.494 | 23 |
| 119 | F 23 | −0.0114 0.0164 0.0000 | 0.99 | 4.826 | 24 |
| 120 | F 23 | −0.0117 −0.0162 0.0000 | 0.76 | 4.247 | 23 |
| 121 | F 25 | 0.0066 −0.0006 −0.0189 | 1.32 | 4.760 | 23 |
| 122 | F 25 | −0.0114 0.0164 0.0000 | 2.08 | 10.562 | 24 |
| 123 | F 25 | −0.0117 −0.0162 0.0000 | 2.76 | 12.318 | 24 |
| 124 | F 27 | 0.0066 −0.0006 −0.0189 | 0.72 | 3.886 | 24 |
| 125 | F 27 | −0.0114 0.0164 0.0000 | 2.55 | 11.473 | 24 |
| 126 | F 27 | −0.0117 −0.0162 0.0000 | 4.01 | 21.268 | 24 |
| 127 | F 29 | 0.0066 −0.0006 −0.0189 | 0.68 | 5.027 | 24 |
| 128 | F 29 | −0.0114 0.0164 0.0000 | 2.13 | 11.476 | 24 |
| 129 | F 29 | −0.0117 −0.0162 0.0000 | 2.36 | 12.133 | 24 |
| 130 | F 31 | 0.0066 −0.0006 −0.0189 | 0.64 | 3.474 | 24 |
| 131 | F 31 | −0.0114 0.0164 0.0000 | 2.33 | 11.530 | 24 |
| 132 | F 31 | −0.0117 −0.0162 0.0000 | 4.03 | 19.106 | 24 |
| 133 | F 33 | 0.0066 −0.0006 −0.0189 | 0.74 | 3.523 | 24 |
| 134 | F 33 | −0.0114 0.0164 0.0000 | 2.67 | 16.166 | 24 |
| 135 | F 33 | −0.0117 −0.0162 0.0000 | 0.97 | 5.364 | 24 |
| 136 | F 35 | 0.0066 −0.0006 −0.0189 | 0.88 | 4.337 | 24 |
| 137 | F 35 | −0.0114 0.0164 0.0000 | 1.92 | 12.037 | 24 |
| 138 | F 35 | −0.0117 −0.0162 0.0000 | 0.97 | 5.290 | 24 |
| 139 | F 37 | 0.0066 −0.0006 −0.0189 | 3.81 | 18.758 | 24 |
| 140 | F 37 | −0.0114 0.0164 0.0000 | 0.80 | 4.302 | 24 |
| 141 | F 37 | −0.0117 −0.0162 0.0000 | 0.99 | 4.374 | 23 |
| 142 | F 39 | 0.0066 −0.0006 −0.0189 | 3.90 | 19.034 | 23 |
| 143 | F 39 | −0.0114 0.0164 0.0000 | 0.81 | 3.833 | 23 |
| 144 | F 39 | −0.0117 −0.0162 0.0000 | 1.60 | 7.348 | 24 |
| 145 | F 41 | 0.0066 −0.0006 −0.0189 | 5.02 | 25.020 | 23 |
| 146 | F 41 | −0.0114 0.0164 0.0000 | 0.97 | 4.264 | 24 |
| 147 | F 41 | −0.0117 −0.0162 0.0000 | 1.06 | 4.058 | 23 |
| 148 | F 43 | 0.0066 −0.0006 −0.0189 | 0.43 | 3.744 | 23 |
| 149 | F 43 | −0.0114 0.0164 0.0000 | 2.95 | 14.805 | 24 |
| 150 | F 43 | −0.0117 −0.0162 0.0000 | 1.21 | 5.974 | 23 |
| 151 | Ge 45 | 0.0066 −0.0006 −0.0189 | 8.33 | 38.542 | 24 |
| 152 | Ge 45 | −0.0114 0.0164 0.0000 | 6.75 | 33.461 | 24 |
| 153 | Ge 45 | −0.0117 −0.0162 0.0000 | 5.55 | 30.513 | 24 |
| 154 | Ru 47 | 0.0066 −0.0006 −0.0189 | 10.63 | 52.891 | 24 |
| 155 | Ru 47 | −0.0114 0.0164 0.0000 | 10.80 | 53.142 | 24 |
| 156 | Ru 47 | −0.0117 −0.0162 0.0000 | 10.42 | 51.442 | 24 |
| 157 | Ru 49 | 0.0066 −0.0006 −0.0189 | 10.70 | 53.630 | 24 |
| 158 | Ru 49 | −0.0114 0.0164 0.0000 | 10.93 | 53.991 | 24 |
| 159 | Ru 49 | −0.0117 −0.0162 0.0000 | 9.90 | 49.969 | 24 |
| 160 | Hg 51 | 0.0066 −0.0006 −0.0189 | 1.18 | 6.270 | 23 |
| 161 | Hg 51 | −0.0114 0.0164 0.0000 | 1.65 | 8.876 | 24 |
| 162 | Hg 51 | −0.0117 −0.0162 0.0000 | 1.29 | 7.279 | 23 |
| 163 | Pb 53 | 0.0066 −0.0006 −0.0189 | 1.17 | 5.596 | 24 |
| 164 | Pb 53 | −0.0114 0.0164 0.0000 | 1.34 | 6.677 | 23 |
| 165 | Pb 53 | −0.0117 −0.0162 0.0000 | 1.17 | 5.249 | 24 |
| 166 | Pb 55 | 0.0066 −0.0006 −0.0189 | 6.10 | 30.092 | 24 |
| 167 | Pb 55 | −0.0114 0.0164 0.0000 | 4.44 | 22.232 | 24 |
| 168 | Pb 55 | −0.0117 −0.0162 0.0000 | 5.40 | 24.247 | 24 |

## The run that the report quotes

```
DAV:  18    -0.691105284829E+03    0.14225E-04   -0.40042E-04 18216   0.215E-01    0.793E-02
DAV:  19    -0.691105335604E+03   -0.50776E-04   -0.33918E-04 17720   0.860E-02    0.389E-02
DAV:  20    -0.691105337220E+03   -0.16153E-05   -0.33197E-05 16904   0.371E-02    0.181E-02
DAV:  21    -0.691105341184E+03   -0.39643E-05   -0.81226E-06  9656   0.178E-02    0.107E-02
DAV:  22    -0.691105347487E+03   -0.63028E-05   -0.19973E-06  7472   0.219E-02    0.129E-02
DAV:  23    -0.691105349654E+03   -0.21677E-05   -0.63293E-06  8976   0.101E-02    0.572E-03
DAV:  24    -0.691105349110E+03    0.54408E-06   -0.11187E-06  6176   0.775E-03
   1 F= -.69110535E+03 E0= -.69110535E+03  d E =-.340620E-19  mag=    12.0000
```

```
  FREE ENERGIE OF THE ION-ELECTRON SYSTEM (eV)
  ---------------------------------------------------
  free  energy   TOTEN  =      -691.10534911 eV

  energy  without entropy=     -691.10534911  energy(sigma->0) =     -691.10534911
 POSITION                                       TOTAL-FORCE (eV/Angst)
 -----------------------------------------------------------------------------------
      1.72340     -4.32995      7.20970        -0.002210      0.004757      0.007641
      1.84116      3.48592      7.21255         0.006173     -0.003301      0.009952
      5.31641      6.90525      0.72575        -0.009302     -0.001662      0.002475
      5.19865     -0.91062      0.72290         0.008485     -0.010638     -0.047430
      3.92159      2.36488      5.37161        -0.018896     -0.026023      0.005077
      3.80383     -5.45099      5.36876        -0.014855     -0.025377     -0.005270
      5.88907     -5.09122      1.09326         0.000152      0.009692      0.002954
      6.00684      2.72465      1.09611         0.011534     -0.014096     -0.052154
      1.73048      0.40735      1.57505        -0.014438      0.000862     -0.003511
      7.28911      0.41427      1.56149        -0.006992      0.000336     -0.060993
      4.60023      3.54580      7.98200        -0.009362     -0.007746     -0.001282
      4.48247     -4.27007      7.97915        -0.003912      0.001718     -0.004106
      4.99000      0.92147      2.67711         0.075608     -0.007285     -0.294001
      4.87223     -6.89440      2.67426        -0.002537     -0.002164     -0.007309
      6.65401      2.34242      4.67922         0.014119     -0.004542      0.001278
      1.09537      2.33550      4.69278         0.008815     -0.002266     -0.000015
      1.56177     -1.49339      7.01084         0.021345     -0.003406      0.005479
      7.12040     -1.48647      6.99728         0.015914     -0.008135      0.005616
      7.03429     -2.68350      1.82491         0.011308      0.000964      0.001149
      1.47565     -2.69042      1.83847         0.013263     -0.000540      0.003263
      0.81943     -0.70667      4.74431        -0.009425     -0.004126      0.000457
      6.37807     -0.69975      4.73075        -0.003781     -0.002788      0.003346
      2.52296      4.70760      4.30474        -0.002071     -0.003547     -0.010798
      2.40520     -3.10827      4.30189        -0.001694     -0.004292     -0.011580
      5.81597      0.70897      6.78105         0.005494      0.005056      0.027534
      0.25734      0.70206      6.79461         0.018035      0.004539      0.023920
      3.69350      6.43646      2.75745         0.002728     -0.009925     -0.001990
      3.57574     -1.37941      2.75460        -0.001855     -0.026304     -0.003002
      5.39875      4.99928      5.74327        -0.009203      0.007884     -0.017073
      5.28099     -2.81659      5.74041        -0.009754      0.007680     -0.016546
      2.79702      2.81626      2.46276         0.005038      0.013003     -0.000441
      2.67926     -4.99961      2.45991         0.008579      0.000831     -0.001532
      4.89471      4.14424      3.28338        -0.031715      0.017110     -0.009087
      4.77695     -3.67163      3.28053        -0.027432      0.012124     -0.007934
      4.10035      7.18335      5.54103        -0.019204      0.010953     -0.003656
      3.98259     -0.63252      5.53818        -0.021875      0.011378      0.003490
      3.96336      4.57516      0.86197         0.003730      0.006381     -0.003389
      3.84560     -3.24071      0.85912         0.004737      0.005462     -0.003931
     -0.85806     -1.40549      7.82675         0.011158      0.003627      0.008276
      4.70057     -1.39857      7.81319         0.004934      0.010167      0.013512
      3.18705      1.15573      7.94882         0.189741     -0.006870     -0.472605
      3.06929     -6.66014      7.94597         0.015671      0.003341     -0.000132
      3.92016      1.39088      0.30657         0.025686     -0.001718     -0.068427
      9.47879      1.39779      0.29301        -0.008052      0.004034     -0.020265
     -0.00954     -1.06802      6.28159        -0.031627     -0.020678      0.008357
      5.54910     -1.06111      6.26803        -0.006795     -0.020689     -0.005017
      3.25282      4.62379      2.62246         0.019916     -0.019179      0.010978
      3.13506     -3.19208      2.61961         0.015088      0.012806      0.013149
      5.61140      0.91472      0.86253        -0.336911      0.043746      1.019048
      5.48706     -6.90058      0.87856         0.015033     -0.010775      0.014359
      2.97272      5.09093      8.54225        -0.013932      0.006079      0.002640
      2.85496     -2.72494      8.53940        -0.014335     -0.012833     -0.000427
      2.75291      0.72259      3.89819         0.058273      0.005041     -0.039754
      8.31155      0.72951      3.88463        -0.012724      0.004478     -0.000724
      5.63577      2.88227      6.35589         0.047161      0.024777     -0.017649
      0.07714      2.87536      6.36945         0.007171      0.022081     -0.001919
 -----------------------------------------------------------------------------------
    total drift:                               -0.004003      0.006882     -0.000529
```

## Frequencies at the wave vectors that the supercell holds, in THz

(0.500, 0.500, 0.500): 0.87 1.15 1.19 1.44 1.48 1.70 1.75 1.91 2.05 2.09 2.23 2.37 2.43 2.63 2.72 2.96 3.05 3.18 3.24 3.26 3.47 3.57 3.62 3.75 3.99 4.31 4.47 4.58 4.83 5.21 5.29 5.41 5.77 5.87 6.07 6.12 6.30 6.46 6.55 6.63 6.87 7.06 7.24 7.58 7.66 7.88 7.96 8.04 8.18 8.25 8.40 8.53 8.68 8.80 8.87 9.13 9.15 9.46 9.65 9.83 10.03 10.80 13.14 13.19 14.14 14.54 15.03 15.70 16.18 16.35 16.58 16.65 16.94 18.21 18.65 18.69 18.85 19.05 19.15 19.95 20.33 20.57 20.80 21.05
